# Thermoelectric transport: MnSnN6O18, polymorph S5

The nominal charges in MnSnN6O18 are Mn +4, Sn +2, N +5 and O -2.

Seebeck coefficient from the bands alone at 300 K, by net doping, for S5 with a gap of 2.85 eV, in μV/K (VASP, r²SCAN+U without spin–orbit coupling; BoltzTraP2; ± is the largest change with a tenth of the k-points left out)
| State | Carriers | 10¹⁸ per cm³ | 10¹⁹ | 10²⁰ | 10¹⁹, with the rate following the density of states |
| --- | --- | --- | --- | --- | --- |
| S5 | holes (too heavy for band transport) | +664 | +465 ± 1 | +265 | +429 |
| S5 | electrons (too heavy for band transport) | −689 | −491 ± 1 | −294 | −441 |

Spins
U − J is 2.2 eV on Mn d, as fixed by matching HSE06's moment in this compound. The moments were started parallel, which needn't be the lowest order, and the cell ended with 5.0 μB. That state is kept at every temperature. That parts the two spins' edges by 986 meV for holes and 4 meV for electrons. Once heat disorders the moments both spins would count alike, which can double a band's effective density of states and add up to (k/e) ln 2 to the size of its Seebeck coefficient.

No power factor or zT
Neither is given for holes and electrons, since their scattering wasn't calculated.
